# Inelastic neutron scattering: ZrTa2In3F23, polymorph F3

The nominal charges in ZrTa2In3F23 are Zr +4, Ta +5, In +3 and F -1.

Inelastic neutron scattering of polymorph F3: peaks of a powder's coherent one-phonon spectrum at 20 K, from the learned potential's phonons, averaged over Q from 2 to 10 1/Å
Polymorph F3's values are those of ordering F3-1 (P1, 58 atoms) alone. It stands for 100% of the weight at 300 K, which is its own and that of any other orderings that weren't calculated and are assigned to it. It is periodic, so disorder among the sites isn't included.
A peak is a bin, 1.25 meV wide, that stands over three combined standard errors above the dip between it and any higher one. The search starts after the first bin that lies wholly above 0.1 THz, and at most the ten highest are listed.
| Energy (meV) | THz | S (fm² per meV and atom) | Standard error of S over ten batches of directions |
| --- | --- | --- | --- |
| 4.4 | 1.05 | 0.2176 | ±0.0027 |
| 9.3 | 2.26 | 0.1905 | ±0.0023 |
| 14.3 | 3.46 | 0.1093 | ±0.0010 |
| 18.1 | 4.37 | 0.0884 | ±0.0005 |
| 20.6 | 4.97 | 0.0887 | ±0.0009 |
| 28.0 | 6.78 | 0.0657 | ±0.0005 |
| 33.0 | 7.98 | 0.0556 | ±0.0007 |
| 35.5 | 8.59 | 0.0606 | ±0.0004 |
| 41.7 | 10.09 | 0.0225 | ±0.0003 |
| 60.4 | 14.61 | 0.0248 | ±0.0004 |

Limits and warnings
The bars cover the sampling alone. Incoherent scattering, absorption, scattering by several phonons and the modes' widths are left out, as is which Q and E an instrument can reach.
With the force constants interpolated between the supercell's own wave vectors, F3 has imaginary modes down to 0.70i THz, which are left out of any sum that meets them. At q = (−1/9, 1/9, 1/3) in the conventional cell's reciprocal axes, interpolation gives 0.70i THz, and a supercell that holds that wave vector gives 0.50 THz. So that mode is an artefact of the interpolation. False softness tends to overstate the atoms' thermal motion, and makes other values that hang on the lowest modes less sure.
In F3 43% of the rms force at 300 K isn't harmonic, so its values at that temperature and above are rough.
No separate long-range electric term is added to the phonons, so the splitting of longitudinal from transverse optical modes is missing at Γ and rough near it.
Neutrons are strongly absorbed by natural In, and that absorption is left out.

Wall time and hardware
The phonons, the pair distributions and the neutron spectra together, in the learned potential, for F3 (58 atoms in the cell): 112 s on one H100 and 20 CPU cores, both shared with up to five other calculations.
